# Powder patterns and thermal motion: CaSm5Po4P3, polymorph S68

DFT here is VASP in r²SCAN+rVV10.

The nominal charges in CaSm5Po4P3 are Ca +2, Sm +3, Po -2 and P -3.

Conventional cell of polymorph S68 at 300 K, from DFT's static cell and PET-MAD's expansion by zero-point and thermal motion together
| Space group | a (Å) | b | c | α (°) | β | γ |
| --- | --- | --- | --- | --- | --- | --- |
| P1 | 7.359 | 8.525 | 26.354 | 89.9 | 85.0 | 90.4 |

Its highest X-ray peaks from 2θ = 3.1° to 70°, simulated for a wavelength of 1.5406 Å and lines 0.12° wide, each given by the reflection that adds the most at its top
| h k l | d (Å) | 2θ (°) | Peak's height (highest = 100) |
| --- | --- | --- | --- |
| 0 0 1 | 26.252 | 3.36 | 100 |
| 0 0 3 | 8.751 | 10.10 | 36 |
| 2 0 −4 | 3.087 | 28.90 | 39 |
| 1 −2 6 | 2.885 | 30.97 | 80 |
| 1 2 −7 | 2.567 | 34.93 | 38 |
| 0 4 0 | 2.131 | 42.38 | 69 |

Mean square displacements in S68 at 300 K, in PET-MAD (Å²)
| P | Ca | Sm | Po |
| --- | --- | --- | --- |
| 0.0106 | 0.0113 | 0.0136 | 0.0132 |

Limits and warnings
Texture, absorption, anomalous scattering and diffuse scattering are left out.
The peaks' angles have no error bar, since PET-MAD's relaxed structure is too far from DFT's for their lines to be compared.
For these phonons DFT's structure of S68 was relaxed afresh in PET-MAD, which changed it by −8.0% in volume and up to 0.54 Å in an atom's place. Only the thermal motion and expansion come from the result, which can differ from the search's structure too.
In S68 52% of the rms force at 600 K isn't harmonic, so its values at that temperature and above are rough.
For Sm in S68 42% of the rms force isn't harmonic at 300 K, so that element's motion is rough from there.
No separate long-range electric term is added to the phonons, so the splitting of longitudinal from transverse optical modes is missing at Γ and rough near it.
No neutron scattering length is tabulated for Po in pymatgen, so there is no neutron pattern.

Potential
The potential here is PET-MAD (pet-mad-s v1.6.0), an open one that learned r²SCAN and covers these elements. It has no spin–orbit coupling, and no bar covers that. Po is given a mass of 208.98, and the heat and damage of radioactive decay are left out.
